# Inelastic neutron scattering: Sn2B2OF8, polymorph S1

The nominal charges in Sn2B2OF8 are Sn +2, B +3, O -2 and F -1.

Inelastic neutron scattering of polymorph S1: peaks of a powder's coherent one-phonon spectrum at 20 K, from the learned potential's phonons, averaged over Q from 2 to 10 1/Å
A peak is a bin, 1.31 meV wide, that stands over three combined standard errors above the dip between it and any higher one. The search starts after the first bin that lies wholly above 0.1 THz, and at most the ten highest are listed.
| Energy (meV) | THz | S (fm² per meV and atom) | Standard error of S over ten batches of directions |
| --- | --- | --- | --- |
| 4.6 | 1.11 | 0.2928 | ±0.0072 |
| 8.5 | 2.05 | 0.2605 | ±0.0048 |
| 12.4 | 3.00 | 0.2080 | ±0.0047 |
| 22.9 | 5.53 | 0.0757 | ±0.0012 |
| 25.5 | 6.16 | 0.0573 | ±0.0018 |
| 28.1 | 6.79 | 0.0338 | ±0.0016 |
| 37.2 | 9.00 | 0.0873 | ±0.0026 |
| 56.8 | 13.74 | 0.0309 | ±0.0010 |
| 59.4 | 14.37 | 0.0302 | ±0.0004 |
| 62.0 | 15.00 | 0.0321 | ±0.0006 |

Limits and warnings
The bars cover the sampling alone. Incoherent scattering, absorption, scattering by several phonons and the modes' widths are left out, as is which Q and E an instrument can reach.
With the force constants interpolated between the supercell's own wave vectors, S1 has imaginary modes down to 0.30i THz, which are left out of any sum that meets them. At q = (−1/15, 1/15, 1/15) in the conventional cell's reciprocal axes, interpolation gives 0.30i THz, and a supercell that holds that wave vector gives 0.27 THz. So that mode is an artefact of the interpolation.
In S1 44% of the rms force at 600 K isn't harmonic, so its values at that temperature and above are rough.
No separate long-range electric term is added to the phonons, so the splitting of longitudinal from transverse optical modes is missing at Γ and rough near it.
Neutrons are strongly absorbed by natural B, and that absorption is left out.

Wall time and hardware
The phonons, the pair distributions and the neutron spectra together, in the learned potential, for S1 (13 atoms in the cell): 20 s on one H100 and 20 CPU cores, both shared with up to five other calculations.
